# The study of a defect in HSE06 for S1: Ga3CoCl6

Its self-consistent runs, the preliminary ones and those for corrections included. Energies and band edges depend on the cutoff and k-points, and different programs and functionals share no zero. A gap that is reported also takes in k-points off these meshes
| Program | Functional | Cutoff (eV) | Cell | Å³/atom | k-points | Energy (eV) | Band edges on its mesh (eV) | Pressure (GPa) | Largest force (eV/Å) |
| --- | --- | --- | --- | --- | --- | --- | --- | --- | --- |
| Our DFT code | r2scan+rvv10 | 500 | Co1Ga3Cl6 | 21.218 | 12 | −23005.64184 | 4.8809 6.9777 | −0.077 | 0.0415 |
| Our DFT code | r2scan+rvv10 | 500 | Co1Ga3Cl6 | 21.204 | 12 | −23005.64199 | 4.8862 6.9909 | 0.003 | 0.0071 |
| Our DFT code | r2scan+rvv10 | 500 | Co1Ga3Cl6 | 21.204 | 34 | −23005.64203 | 4.9080 6.9688 | 0.003 | 0.0071 |
| Our DFT code | r2scan (the frozen core as stored) | 500 | Co1Ga3Cl6 | 21.204 | 12 | −23013.85934 | 4.8939 7.0024 | 0.903 | 0.0291 |
| Our DFT code | r2scan (the frozen core as stored) | 500 | Co1Ga3Cl6 | 21.204 | 34 | −23013.85938 | 4.9153 6.9805 | 0.903 | 0.0291 |
| Our DFT code | r2scan (the frozen core as stored) | 500 | Co1Ga3Cl6 | 21.204 | 34 | −23013.85938 | 4.9153 6.9805 |  |  |
| Our DFT code | hse06 (the frozen core as stored) | 500 | Co1Ga3Cl6 | 21.204 | 12 | −22964.41512 | 4.1080 7.4999 |  |  |
| Our DFT code | r2scan (the frozen core as stored) | 500 | Co1Ga3Cl6 | 21.204 | 19 | −23013.85936 | 4.9092 7.0099 | 0.903 | 0.0291 |
| VASP | r2scan | 420 | Co1Ga3Cl6 | 21.204 | 19 | −94.08043 |  | 0.721 | 0.0273 |
| VASP | r2scan+rvv10 | 420 | Co1Ga3Cl6 | 21.204 | 19 | −91.44936 |  | −0.176 | 0.0210 |
| Our DFT code | r2scan | 500 | Co1Ga3Cl6 | 21.204 | 12 | −23013.86236 | 4.9004 7.0100 | 0.932 | 0.0261 |
| Our DFT code | r2scan | 500 | Co1Ga3Cl6 | 21.204 | 34 | −23013.86241 | 4.9219 6.9880 | 0.932 | 0.0261 |
| Our DFT code | r2scan | 500 | Co1Ga3Cl6 | 21.204 | 12 | −23013.86236 | 4.9004 7.0100 |  |  |
| Our DFT code | r2scan | 500 | Co1Ga3Cl6 | 21.204 | 19 | −23013.86238 | 4.9157 7.0174 |  |  |

Its other runs
| Program | Run | Functional | Cutoff or basis | Atoms | k-mesh | Charge | Energy (eV) | Levels round the gap (eV) |
| --- | --- | --- | --- | --- | --- | --- | --- | --- |
| VASP | supercell | pbesol | 300 eV | 50 | one point |  | −193.40820 | 2.043 2.057 3.710 3.761 |
| VASP | supercell | pbesol | 300 eV | 50 | one point | -1 | −194.22746 | 2.078 2.111 3.554 3.607 |
| VASP | supercell | pbesol | 300 eV | 50 | one point | -1 | −193.37013 | 2.568 2.670 3.523 3.626 |
| VASP | supercell | pbesol | 300 eV | 50 | one point | +1 | −197.94218 | 1.707 1.713 1.722 3.451 |
| VASP | supercell | pbesol | 300 eV | 50 | one point | +1 | −197.94179 | 1.707 1.713 1.722 3.451 |
| VASP | supercell | pbesol | 300 eV | 50 | one point | +1 | −196.97999 | 2.020 2.028 2.800 3.506 |
| VASP | supercell | pbesol | 300 eV | 50 | one point | +1 | −198.17883 | 1.706 1.739 3.343 3.405; 1.857 1.898 1.921 1.946 |
| VASP | supercell | pbesol | 300 eV | 50 | one point | +3 | −201.18948 | 1.516 1.536 1.546 1.554 |
| VASP | supercell | pbesol | 300 eV | 50 | one point | +3 | −201.17947 | 1.521 1.539 1.555 1.563 |
| VASP | supercell | pbesol | 300 eV | 50 | one point | +3 | −200.65758 | 1.695 1.703 1.713 2.897 |
| VASP | supercell | pbesol | 300 eV | 50 | one point |  | −196.25402 | 1.804 1.826 3.485 3.534; 1.911 1.948 1.984 3.574 |
| VASP | supercell | pbesol | 300 eV | 50 | one point |  | −196.25624 | 1.823 1.848 3.482 3.532; 1.907 1.928 1.988 3.581 |
| VASP | supercell | pbesol | 300 eV | 50 | one point | +2 | −200.03866 | 1.774 1.831 1.893 3.273; 1.750 1.829 1.890 1.926 |
| VASP | supercell | pbesol | 300 eV | 50 | one point | +2 | −200.04683 | 1.751 1.827 1.886 3.259; 1.792 1.850 1.908 1.937 |
| VASP | supercell | pbesol | 300 eV | 50 | one point | +2 | −200.06616 | 1.574 1.587 3.240 3.286; 1.822 1.847 1.890 1.914 |
| VASP | supercell | pbesol | 300 eV | 50 | one point | +2 | −198.87576 | 1.564 2.772 3.217 3.327; 1.840 1.852 1.886 1.956 |
| VASP | supercell | r2scan+rvv10 | 420 eV | 50 | one point |  | −457.29454 | 2.509 2.521 4.649 4.697 |
| VASP | supercell | r2scan+rvv10 | 420 eV | 50 | one point | -1 | −454.09115 | 2.547 2.580 4.481 4.533 |
| VASP | supercell | r2scan+rvv10 | 420 eV | 50 | one point | +1 | −459.91988 | 2.440 2.446 3.852 3.983; 2.441 2.448 3.335 3.481 |
| VASP | supercell | r2scan+rvv10 | 420 eV | 50 | one point | +3 | −463.00373 | 2.011 2.027 2.045 2.095 |
| VASP | supercell | r2scan+rvv10 | 420 eV | 50 | one point |  | −457.02285 | 2.394 2.435 4.108 4.254; 2.410 2.454 3.457 4.374 |
| VASP | supercell | r2scan+rvv10 | 420 eV | 50 | one point | +2 | −462.70731 | 2.436 2.446 3.793 3.869; 2.438 2.451 3.298 3.469 |
| VASP | supercell | pbesol | 300 eV | 50 | one point |  | −193.40783 | 2.042 2.055 3.710 3.761 |
| VASP | supercell | hse06 | 420 eV | 50 | one point | +2 | −233.06378 | 1.506 1.611 3.953 4.050; 1.568 1.636 4.593 4.767 |
| VASP | supercell | hse06 | 420 eV | 50 | one point |  | −222.15614 | 1.650 1.673 5.192 5.237 |
| VASP | supercell | hse06 | 420 eV | 50 | one point | +1 | −229.97104 | 1.539 1.614 4.051 4.162; 1.562 1.615 4.595 4.836 |
| VASP | supercell | hse06 | 420 eV | 50 | one point |  | −226.74351 | 1.515 1.597 4.307 4.491; 1.608 1.633 4.790 5.003 |
| VASP | supercell | hse06 | 420 eV | 50 | one point | -1 | −223.51541 | 1.629 1.769 5.023 5.068 |
